# Excerpts of the magnetic runs: Fe3Si4Se12F (part 4 of 4)

These runs are our DFT code's, and start from VASP's structure. Unless another functional is named they are based on r²SCAN, with a Hubbard U where the polymorph has one.

The nominal charges in Fe3Si4Se12F are Fe +3, Si +4, Se -2 and F -1.

Heisenberg fit, E = −Σ J s·s′ over pairs of unit spins within 13.5 Å, polymorph S4: 18 orders, rms energy 101.480 meV, rms miss of an order that is left out 17.099 meV
pair   distance (Å)  pairs a cell  J (meV)         error (meV)
Fe–Fe  3.37–3.52     5             5.778           0.798
Fe–Fe  3.87–3.90     2             5.211           2.707
Fe–Fe  6.01–6.13     5             8.031           0.869
Fe–Fe  6.29–6.34     3             0.774           1.654
Fe–Fe  6.89–7.07     11            1.066           0.494
Fe–Fe  7.10–7.26     6             1.489           1.103
Fe–Fe  7.39–7.40     2             not determined
Fe–Fe  8.50–8.70     6             not determined
Fe–Fe  8.78–8.94     4             not determined
Fe–Fe  9.26–9.45     11            not determined
Fe–Fe  9.47–9.54     5             not determined
Fe–Fe  10.57–10.57   3             not determined
Fe–Fe  11.03–11.20   6             not determined
Fe–Fe  11.24–11.39   6             not determined
Fe–Fe  12.21–12.34   11            not determined
Fe–Fe  12.60–12.78   13            not determined
Fe–Fe  12.83–13.03   5             not determined

Classical Monte Carlo on the fitted couplings, without anisotropy, polymorph S4. Those that aren't determined keep the damped fit's own values. The order parameter m is the root of the spins' share in their strongest wavevector, and the other columns are the largest cell's. χ is from the net moment's mean square with nothing subtracted, so in a cell with a net moment it grows with the cell
T (K)  m, 432 spins  m, 960 spins  m, 4032 spins  C (k_B a spin)  χ (μB/T a spin)  net moment / saturation  wavevector
39     0.823         0.720         0.833          1.24            196              0.832                    0 0 0
50     0.803         0.862         0.643          0.99            84.2             0.615                    0 0 0
64     0.810         0.803         0.658          1.01            24.5             0.368                    0 0 0.25
79.1   0.753         0.827         0.624          1.28            26.7             0.420                    0 0 0.25
105    0.726         0.684         0.581          1.25            13.7             0.355                    0 0 0.25
139    0.633         0.586         0.523          1.35            11.5             0.367                    0 0 0.25
172    0.549         0.527         0.462          1.93            3.99             0.242                    0 0 0.25
228    0.325         0.253         0.157          1.18            0.445            0.089                    0 0 0.25
300    0.202         0.149         0.083          0.41            0.0515           0.035                    0 0 0.25
375    0.181         0.130         0.070          0.14            0.0239           0.026                    0 0.071 0.75

Peaks in that Monte Carlo, polymorph S4
spins  peak of m's variance (K)  maximum of smoothed C (K)  its height (k_B a spin)
432    32.45                     198                        1.94
960    68.9                      198                        1.71
4032   129.39                    213                        1.97
peak of m's variance for 8 sets of couplings drawn from the fit's errors, each cooled through half as many temperatures, 432 spins (K): 24.51, 22.04, 26.86, 17.64, 24.72, 23.62, 27.28, 16.81
their standard deviation (K): 3.91
m at the lowest temperature (2 K), from the smallest cell to the largest: 0.921, 0.931, 0.682
the largest cell's strongest wavevector at the 47 temperatures below the peak: 0 0 0.25 at 29; 0 0 0 at 11; 0 0 0.5 at 7
its highest m there: 0.900
changes of that wavevector where m > 0.7: 14.47–16.67 K, [0.0, 0.0, 0.25] to [0.0, 0.0, 0.5]; 20.0–23.75 K, [0.0, 0.0, 0.5] to [0.0, 0.0, 0.25]; 23.75–27.36 K, [0.0, 0.0, 0.25] to [0.0, 0.0, 0.0]; 41.83–48.19 K, [0.0, 0.0, 0.0] to [0.0, 0.0, 0.25]; 48.19–77.0 K, [0.0, 0.0, 0.25] to [0.0, 0.0, 0.0]; 77.0–84.87 K, [0.0, 0.0, 0.0] to [0.0, 0.0, 0.25]

The lowest order after its own relaxation in r²SCAN+U+D4, polymorph S4
state         atoms  volume (Å³ an atom)  space group  E (eV)        gap (eV)  moments (μB)
lowest order  20     25.076               P1           -82566.94504  0.0       Fe +3.49,+3.58,+3.40 Se |m| 0.00 to 0.31



Our DFT code, the lowest of the runs with spin–orbit coupling, polymorph S4. Fully relativistic potentials give this energy a zero of its own.
  R²SCAN+U gives a shell that isn't half full too little orbital moment, in an f shell by several times, so its orbital and total
  moments here are unreliable
Magnetization: |M| = 9.4702 μB,  M = (+9.4702, -0.0017, +0.0001) μB
E sigma→0 (E₀):  -82520.690510 eV
--- Hubbard shell moments (per corrected site; Tr N in electrons; μ in μ_B) ---
  shell 0 (Fe): Tr N=6.2843  μ_S=(+3.5801, +0.0002, -0.0015)  μ_L=(+0.0385, +0.0052, -0.0023)  μ=(+3.6186, +0.0054, -0.0038)
  shell 1 (Fe): Tr N=6.2577  μ_S=(+3.6723, -0.0000, +0.0001)  μ_L=(+0.0311, +0.0010, -0.0004)  μ=(+3.7034, +0.0010, -0.0003)
  shell 2 (Fe): Tr N=6.3123  μ_S=(+3.5008, -0.0003, +0.0014)  μ_L=(+0.0384, -0.0055, +0.0012)  μ=(+3.5392, -0.0058, +0.0026)



Starting structure, polymorph S40, as r²SCAN+rVV10 relaxed it
atoms  volume (Å³ an atom)
40     24.403

Our DFT code, linear response in r²SCAN+U, polymorph S40, in a first state, with U in = Fe 4.0 eV, cell repeated 1×1×1
Crystal: 40 atoms, lattice volume = 976.117 Å³
Fe (atom 10 and its equivalents): n₀ = 6.3115, χ₀ = -0.1708 eV⁻¹, χ = -0.0978 eV⁻¹, U = 4.342 eV
Fe (atom 11 and its equivalents): n₀ = 6.3078, χ₀ = -0.1860 eV⁻¹, χ = -0.1012 eV⁻¹, U = 4.445 eV
Fe (atom 12 and its equivalents): n₀ = 6.2603, χ₀ = -0.4219 eV⁻¹, χ = -0.1517 eV⁻¹, U = 4.173 eV
Fe (atom 13 and its equivalents): n₀ = 6.2996, χ₀ = -0.1950 eV⁻¹, χ = -0.1053 eV⁻¹, U = 4.307 eV
Fe (atom 14 and its equivalents): n₀ = 6.3036, χ₀ = -0.2135 eV⁻¹, χ = -0.1084 eV⁻¹, U = 4.464 eV
Fe (atom 15 and its equivalents): n₀ = 6.1573, χ₀ = -0.3881 eV⁻¹, χ = -0.1483 eV⁻¹, U = 4.147 eV

Our DFT code, linear response in r²SCAN+U, polymorph S40, in the lowest state of the search below, with U in = Fe 4.31 eV, cell repeated 1×1×1
Crystal: 40 atoms, lattice volume = 976.117 Å³
Fe (atom 10 and its equivalents): n₀ = 6.3114, χ₀ = -0.1537 eV⁻¹, χ = -0.0919 eV⁻¹, U = 4.364 eV
Fe (atom 11 and its equivalents): n₀ = 6.3117, χ₀ = -0.1807 eV⁻¹, χ = -0.0991 eV⁻¹, U = 4.539 eV
Fe (atom 12 and its equivalents): n₀ = 6.3733, χ₀ = -0.2238 eV⁻¹, χ = -0.1087 eV⁻¹, U = 4.724 eV
Fe (atom 13 and its equivalents): n₀ = 6.3090, χ₀ = -0.1530 eV⁻¹, χ = -0.0916 eV⁻¹, U = 4.374 eV
Fe (atom 14 and its equivalents): n₀ = 6.3173, χ₀ = -0.1867 eV⁻¹, χ = -0.1006 eV⁻¹, U = 4.577 eV
Fe (atom 15 and its equivalents): n₀ = 6.3828, χ₀ = -0.2100 eV⁻¹, χ = -0.1037 eV⁻¹, U = 4.871 eV



Occupation-matrix control in r²SCAN+U, polymorph S40, Fe with 6 electrons on four of the cell's six Fe ions, over which the whole cell's energy is shared, while the others start as they last ended: 9 of 9 starts converged (the shell has 5 high-spin fillings), and the lowest 9 are listed
start                         above lowest (eV an ion)  gap (eV)  moments (μB)
↑ z2 xz yz x2-y2 xy, ↓ xy     0.0000                    0.00      Fe |m| 3.32 to 3.58 Se |m| 0.00 to 0.11
↑ z2 xz yz x2-y2 xy, ↓ xz     0.0000                    0.00      Fe |m| 3.32 to 3.58 Se |m| 0.00 to 0.11
↑ z2 xz yz x2-y2 xy, ↓ z2     0.0000                    0.00      Fe |m| 3.32 to 3.58 Se |m| 0.00 to 0.11
↑ z2 xz yz x2-y2 xy, ↓ x2-y2  0.0006                    0.00      Fe |m| 3.32 to 3.58 Se |m| 0.00 to 0.11
↑ z2 xz yz x2-y2 xy, ↓ yz     0.0871                    0.00      Fe |m| 3.51 to 3.74 Se |m| 0.00 to 0.17
↑ z2 xz yz xy, ↓ yz xy        0.1819                    0.00      Fe |m| 2.33 to 3.51 Se |m| 0.00 to 0.17
↑ z2 xz yz xy, ↓ xz xy        0.3666                    0.00      Fe |m| 2.31 to 3.47 Se |m| 0.00 to 0.25
↑ xz yz xy, ↓ xz yz xy        1.1896                    0.00      Fe |m| 0.06 to 3.46
↑ z2 xz xy, ↓ z2 xz xy        1.1970                    0.00      Fe |m| 0.01 to 3.57

Occupation-matrix control in r²SCAN+U, polymorph S40, Fe with 5 electrons on two of the cell's six Fe ions, over which the whole cell's energy is shared, while the others start as they last ended: 5 of 5 starts converged (the shell has 1 high-spin filling), and the lowest 5 are listed
start                        above lowest (eV an ion)  gap (eV)  moments (μB)
↑ z2 xz yz xy, ↓ xz          0.0000                    0.00      Fe |m| 3.33 to 3.54 Se |m| 0.00 to 0.15
↑ z2 xz yz xy, ↓ xy          0.0412                    0.00      Fe |m| 3.30 to 3.52 Se |m| 0.00 to 0.21
↑ xz yz xy, ↓ xz xy          0.0418                    0.00      Fe |m| 3.30 to 3.52 Se |m| 0.00 to 0.21
↑ z2 xz yz x2-y2 xy, ↓ none  0.2187                    0.00      Fe |m| 3.52 to 3.75 Se |m| 0.00 to 0.16
↑ xz yz xy, ↓ yz xy          0.4838                    0.00      Fe |m| 2.40 to 3.49 Se |m| 0.00 to 0.23

Our DFT code, U-ramping in r²SCAN+U, polymorph S40 (some columns)
ramp step   1: up U = 0.0000 eV  F+E_penalty+E_count = -165138.42544155 eV  (n_scf = 47, accepted)
ramp step   2: up U = 0.2500 eV  F+E_penalty+E_count = -165137.72255298 eV  (n_scf = 24, accepted)
ramp step   3: up U = 0.5000 eV  F+E_penalty+E_count = -165137.04131258 eV  (n_scf = 24, accepted)
ramp step   4: up U = 1.0000 eV  F+E_penalty+E_count = -165135.74481668 eV  (n_scf = 27, accepted)
ramp step   5: up U = 1.5000 eV  F+E_penalty+E_count = -165134.53597302 eV  (n_scf = 31, accepted)
ramp step   6: up U = 2.2500 eV  F+E_penalty+E_count = -165132.87529155 eV  (n_scf = 45, accepted)
ramp step   7: up U = 3.0000 eV  F+E_penalty+E_count = -165131.37584891 eV  (n_scf = 81, rejected: om_jump)
ramp step   8: up U = 2.6250 eV  F+E_penalty+E_count = -165132.10656384 eV  (n_scf = 55, accepted)
ramp step   9: up U = 3.0000 eV  F+E_penalty+E_count = -165131.37584890 eV  (n_scf = 69, rejected: om_jump)
ramp step  10: up U = 2.8125 eV  F+E_penalty+E_count = -165131.73647140 eV  (n_scf = 57, accepted)
ramp step  11: up U = 3.0000 eV  F+E_penalty+E_count = -165131.37584889 eV  (n_scf = 62, accepted)
ramp step  12: up U = 3.3750 eV  F+E_penalty+E_count = -165130.68284933 eV  (n_scf = 71, rejected: om_jump)
ramp step  13: up U = 3.1875 eV  F+E_penalty+E_count = -165131.02472614 eV  (n_scf = 63, accepted)
ramp step  14: up U = 3.3750 eV  F+E_penalty+E_count = -165130.68284933 eV  (n_scf = 63, accepted)
(the later steps, up to the full U, are left out; the next table has where the ramp ended)

The routes to the ground state at that U, polymorph S40. Each is named for its start, which the run is free to leave. The fillings tried have the nominal charge's count of electrons, or one within an electron of it. Where none of them beat the state that the search began with, an element's lowest filling is that state's
route                          E (eV)         gap (eV)  moments (μB)
lowest of all                  -165129.18995  0.0       Fe +3.54,+3.50,+3.36,+3.53,+3.49,+3.33 Se |m| 0.00 to 0.15
each element's lowest filling  -165129.18977  0.0       Fe +3.54,+3.50,+3.36,+3.53,+3.49,+3.33 Se |m| 0.00 to 0.15
Our code's search              -165129.18995  0.0       Fe +3.54,+3.50,+3.36,+3.53,+3.49,+3.33 Se |m| 0.00 to 0.15
U-ramping                      -165129.10106  0.0       Fe +3.54,+3.49,+3.53,+3.55,+3.58,+3.32 Se |m| 0.00 to 0.11

Unlike fillings after relaxation of the cell and atoms in r²SCAN+U+D4, polymorph S40. The spin orders are calculated on filling 2
state                      atoms  volume (Å³ an atom)  space group  E (eV)         gap (eV)  moments (μB)
filling 1 (stopped short)  40     24.403               P1           -165133.7557   0.0       Fe +3.53,+3.50,+3.35,+3.52,+3.48,+3.33 Se |m| 0.00 to 0.15
filling 2                  40     25.369               P1           -165134.91503  0.0       Fe +3.57,+3.59,+3.41,+3.58,+3.58,+3.40 Se |m| 0.00 to 0.19
filling 3                  40     25.219               P1           -165133.99279  0.0       Fe +2.24,+3.59,+3.37,+3.52,+3.58,+3.45 Se |m| 0.00 to 0.21

The same in HSE06+D4, polymorph S40
state      E (eV)         gap (eV)  moments (μB)
filling 2  -164902.52777  0.0       Fe +3.53,+3.56,+3.29,+3.52,+3.54,+3.29 Se |m| 0.00 to 0.17
filling 3  -164901.82348  0.0       Fe +2.14,+3.55,+3.21,+3.46,+3.55,+3.35 Se |m| 0.00 to 0.18

The primitive cell to which the supercells and wavevectors below refer, and its spins, polymorph S40
a =   6.9973   0.0068  -0.0562  (Å; length 6.998)
b =   1.7673  12.3296   0.0847  (Å; length 12.456)
c =   1.6985   5.7505  11.7960  (Å; length 13.232)
element  fractional position   moment (μB)
Fe       0.6537 0.3162 0.8841  +3.57
Fe       0.0076 0.1414 0.6729  +3.60
Fe       0.7109 0.3771 0.6481  +3.41
Fe       0.1531 0.3176 0.8848  +3.58
Fe       0.5063 0.1420 0.6747  +3.58
Fe       0.2125 0.3777 0.6486  +3.40



Orders of polymorph S40 that are left out of that ranking and of the fit
supercell    spins         above parallel (meV a primitive cell)  why
100/010/001  uuduud        -53.854                                A shell's filling changed, in it or in its cell's parallel start.
100/010/001  uddudd        -70.512                                A shell's filling changed, in it or in its cell's parallel start.
100/010/001  uudddu        -36.976                                A shell's filling changed, in it or in its cell's parallel start.
101/011/002  uduudddudduu  -43.804                                A shell's filling changed, in it or in its cell's parallel start.
101/011/002  uuuudddddduu  6.390                                  A shell's filling changed, in it or in its cell's parallel start.
101/011/002  uuduudduuddu  16.731                                 A shell's filling changed, in it or in its cell's parallel start.
101/011/002  uuuududdddud  -14.122                                A shell's filling changed, in it or in its cell's parallel start.
100/020/001  udduddduuduu  -51.180                                A shell's filling changed, in it or in its cell's parallel start.
100/020/001  uudddudduuud  -34.350                                A shell's filling changed, in it or in its cell's parallel start.
100/020/001  uuduuddduddu  -53.437                                A shell's filling changed, in it or in its cell's parallel start.
101/011/002  uududddduduu  26.322                                 A shell's filling changed, in it or in its cell's parallel start.
100/010/002  udduddduuduu  -73.986                                A shell's filling changed, in it or in its cell's parallel start.
100/010/002  uuduuddduddu  -58.681                                A shell's filling changed, in it or in its cell's parallel start.
101/011/002  uudduudduudd  -4.188                                 A shell's filling changed, in it or in its cell's parallel start.
100/010/002  uudddudduuud  -43.485                                A shell's filling changed, in it or in its cell's parallel start.
101/011/002  uuuudududdud  -9.909                                 A shell's filling changed, in it or in its cell's parallel start.
100/011/002  uuduuddduddu  -50.756                                A shell's filling changed, in it or in its cell's parallel start.
101/011/002  uududdduuduu  -7.339                                 A shell's filling changed, in it or in its cell's parallel start.
100/011/002  udduddduuduu  -47.068                                A shell's filling changed, in it or in its cell's parallel start.
101/010/002  uduudddudduu  -47.871                                A shell's filling changed, in it or in its cell's parallel start.





No Monte Carlo for polymorph S40, as the fit doesn't determine the couplings: it misses an order that is left out by over two fifths of the rms energy
range of the orders' energies, a spin, over k_B (K): 325

The lowest order after its own relaxation in r²SCAN+U+D4, polymorph S40. A supercell has its own k-mesh, so this energy doesn't compare with the primitive cell's
state         atoms  volume (Å³ an atom)  space group  E (eV)        gap (eV)  moments (μB)
lowest order  80     25.358               P1           -330269.9159  0.0       Fe |m| 3.36 to 3.56 Se |m| 0.00 to 0.23



Our DFT code, the lowest of the runs with spin–orbit coupling, polymorph S40. Fully relativistic potentials give this energy a zero of its own.
  R²SCAN+U gives a shell that isn't half full too little orbital moment, in an f shell by several times, so its orbital and total
  moments here are unreliable
Magnetization: |M| = 0.0000 μB,  M = (-0.0000, -0.0000, -0.0000) μB
E sigma→0 (E₀):  -330084.847741 eV
--- Hubbard shell moments (per corrected site; Tr N in electrons; μ in μ_B) ---
  shell 0 (Fe): Tr N=6.3030  μ_S=(+0.0015, -0.0001, +3.6280)  μ_L=(+0.0038, -0.0070, +0.0730)  μ=(+0.0053, -0.0071, +3.7009)
  shell 1 (Fe): Tr N=6.2955  μ_S=(+0.0020, -0.0003, -3.6436)  μ_L=(+0.0177, -0.0126, -0.0582)  μ=(+0.0196, -0.0129, -3.7018)
  shell 2 (Fe): Tr N=6.3306  μ_S=(+0.0007, +0.0001, +3.4935)  μ_L=(-0.0006, -0.0074, +0.0568)  μ=(+0.0001, -0.0072, +3.5502)
  shell 3 (Fe): Tr N=6.3016  μ_S=(+0.0016, +0.0004, +3.6305)  μ_L=(+0.0039, -0.0071, +0.0719)  μ=(+0.0055, -0.0066, +3.7025)
  shell 4 (Fe): Tr N=6.3004  μ_S=(+0.0018, -0.0007, -3.6321)  μ_L=(+0.0188, -0.0117, -0.0588)  μ=(+0.0206, -0.0124, -3.6908)
  (the other shells' lines are left out)

On the structure relaxed in HSE06+D4, polymorph S40 (80 atoms, P1, 23.803 Å³ an atom). The gaps are between the points of a coarse k-mesh, and so are upper limits
method and order          E (eV)         gap (eV)  net moment (μB)  moments (μB)
HSE06+D4, lowest order    -329807.10256  0.0       1.0              Fe |m| 3.33 to 3.68 Se |m| 0.00 to 0.22
HSE06+D4, parallel spins  -329805.3165   0.0       42.0             Fe |m| 3.24 to 3.44 Se |m| 0.00 to 0.15


Starting structure, polymorph S76, as r²SCAN+rVV10 relaxed it
atoms  volume (Å³ an atom)
40     24.490

Our DFT code, linear response in r²SCAN+U, polymorph S76, in a first state, with U in = Fe 4.0 eV, cell repeated 2×1×1
Crystal: 80 atoms, lattice volume = 1959.218 Å³
Fe (atom 10 and its equivalents): n₀ = 6.3471, χ₀ = -0.2145 eV⁻¹, χ = -0.1079 eV⁻¹, U = 4.584 eV
Fe (atom 11 and its equivalents): n₀ = 6.3089, χ₀ = -0.1627 eV⁻¹, χ = -0.0941 eV⁻¹, U = 4.482 eV
Fe (atom 12 and its equivalents): n₀ = 6.3853, χ₀ = -0.2507 eV⁻¹, χ = -0.1091 eV⁻¹, U = 5.170 eV
Fe (atom 13 and its equivalents): n₀ = 6.3672, χ₀ = -0.2267 eV⁻¹, χ = -0.1065 eV⁻¹, U = 4.974 eV
Fe (atom 14 and its equivalents): n₀ = 6.1000, χ₀ = -0.4513 eV⁻¹, χ = -0.1584 eV⁻¹, U = 4.096 eV
Fe (atom 15 and its equivalents): n₀ = 6.3059, χ₀ = -0.2263 eV⁻¹, χ = -0.1117 eV⁻¹, U = 4.509 eV

Our DFT code, linear response in r²SCAN+U, polymorph S76, in the lowest state of the search below, with U in = Fe 4.64 eV, cell repeated 2×1×1
Crystal: 80 atoms, lattice volume = 1959.218 Å³
Fe (atom 10 and its equivalents): n₀ = 6.3267, χ₀ = -0.1866 eV⁻¹, χ = -0.0997 eV⁻¹, U = 4.662 eV
Fe (atom 11 and its equivalents): n₀ = 6.2945, χ₀ = -0.1529 eV⁻¹, χ = -0.0904 eV⁻¹, U = 4.515 eV
Fe (atom 12 and its equivalents): n₀ = 6.1439, χ₀ = -0.3407 eV⁻¹, χ = -0.1368 eV⁻¹, U = 4.368 eV
Fe (atom 13 and its equivalents): n₀ = 6.3481, χ₀ = -0.1702 eV⁻¹, χ = -0.0930 eV⁻¹, U = 4.861 eV
Fe (atom 14 and its equivalents): n₀ = 6.3055, χ₀ = -0.1502 eV⁻¹, χ = -0.0908 eV⁻¹, U = 4.349 eV
Fe (atom 15 and its equivalents): n₀ = 6.2880, χ₀ = -0.2109 eV⁻¹, χ = -0.1073 eV⁻¹, U = 4.572 eV



Occupation-matrix control in r²SCAN+U, polymorph S76, Fe with 6 electrons on five of the cell's six Fe ions, over which the whole cell's energy is shared, while the others start as they last ended: 9 of 9 starts converged (the shell has 5 high-spin fillings), and the lowest 9 are listed. Heights are counted from the state that the search began with, which lies below them all
start                         above lowest (eV an ion)  gap (eV)  moments (μB)
↑ z2 xz yz x2-y2 xy, ↓ xz     0.0019                    0.00      Fe |m| 3.24 to 3.79 Se |m| 0.00 to 0.24
↑ z2 xz yz x2-y2 xy, ↓ yz     0.0021                    0.00      Fe |m| 3.24 to 3.79 Se |m| 0.00 to 0.24
↑ z2 xz yz x2-y2 xy, ↓ xy     0.0032                    0.00      Fe |m| 3.24 to 3.79 Se |m| 0.00 to 0.25
↑ z2 xz yz x2-y2 xy, ↓ z2     0.0032                    0.00      Fe |m| 3.24 to 3.79 Se |m| 0.00 to 0.25
↑ z2 xz yz xy, ↓ yz xy        0.0033                    0.00      Fe |m| 3.24 to 3.79 Se |m| 0.00 to 0.25
↑ z2 xz yz xy, ↓ xz xy        0.0048                    0.00      Fe |m| 3.24 to 3.78 Se |m| 0.00 to 0.25
↑ z2 xz yz x2-y2 xy, ↓ x2-y2  0.1429                    0.00      Fe |m| 3.47 to 3.80 Se |m| 0.00 to 0.21
↑ xz yz xy, ↓ xz yz xy        0.8749                    0.00      Fe |m| 0.01 to 3.77 Se |m| 0.00 to 0.26
↑ z2 yz xy, ↓ z2 yz xy        1.1134                    0.00      Fe |m| 0.05 to 3.77 Se |m| 0.00 to 0.27

Occupation-matrix control in r²SCAN+U, polymorph S76, Fe with 5 electrons on one of the cell's six Fe ions, over which the whole cell's energy is shared, while the others start as they last ended: 5 of 5 starts converged (the shell has 1 high-spin filling), and the lowest 5 are listed
start                        above lowest (eV an ion)  gap (eV)  moments (μB)
↑ z2 xz x2-y2 xy, ↓ x2-y2    0.0000                    0.00      Fe |m| 3.28 to 3.46 Se |m| 0.00 to 0.20
↑ z2 x2-y2 xy, ↓ x2-y2 xy    0.0000                    0.00      Fe |m| 3.28 to 3.46 Se |m| 0.00 to 0.20
↑ z2 yz x2-y2 xy, ↓ x2-y2    0.0005                    0.00      Fe |m| 3.28 to 3.46 Se |m| 0.00 to 0.20
↑ z2 x2-y2 xy, ↓ z2 x2-y2    0.0941                    0.00      Fe |m| 3.28 to 3.46 Se |m| 0.00 to 0.20
↑ z2 xz yz x2-y2 xy, ↓ none  0.1567                    0.00      Fe |m| 3.29 to 3.79 Se |m| 0.00 to 0.20

The routes to the ground state at that U, polymorph S76. Each is named for its start, which the run is free to leave. The fillings tried have the nominal charge's count of electrons, or one within an electron of it. Where none of them beat the state that the search began with, an element's lowest filling is that state's
route                          E (eV)         gap (eV)  moments (μB)
lowest of all                  -165127.83219  0.0       Fe +3.48,+3.47,+3.60,-3.30,-3.42,+3.52 Se |m| 0.00 to 0.18
each element's lowest filling  -165127.80934  0.0       Fe +3.45,+3.46,+3.28,+3.35,+3.42,+3.43 Se |m| 0.00 to 0.20
Our code's search              -165127.83219  0.0       Fe +3.48,+3.47,+3.60,-3.30,-3.42,+3.52 Se |m| 0.00 to 0.18
U-ramping                      not converged            none

Unlike fillings after relaxation of the cell and atoms in r²SCAN+U+D4, polymorph S76. The spin orders are calculated on filling 3
state                      atoms  volume (Å³ an atom)  space group  E (eV)         gap (eV)  moments (μB)
filling 1                  40     25.319               P1           -165133.75316  0.0       Fe +3.56,+3.56,+3.73,+3.52,+3.56,+3.54 Se |m| 0.00 to 0.18
filling 2 (stopped short)  40     24.49                P1           -165132.50889  0.0       Fe +3.42,+3.45,+3.21,+3.31,+3.42,+3.37 Se |m| 0.00 to 0.25
filling 3                  40     25.319               P1           -165133.75317  0.0       Fe +3.56,+3.56,+3.73,+3.52,+3.56,+3.54 Se |m| 0.00 to 0.18

The primitive cell to which the supercells and wavevectors below refer, and its spins, polymorph S76
a =   3.5133   0.0255  -0.0179  (Å; length 3.513)
b =   0.1900  12.4605   0.1308  (Å; length 12.463)
c =   0.6302   3.8293  23.1741  (Å; length 23.497)
element  fractional position   moment (μB)
Fe       0.7277 0.8879 0.8641  +3.56
Fe       0.3164 0.2980 0.1375  +3.56
Fe       0.7812 0.3034 0.9903  +3.73
Fe       0.2889 0.3738 0.8690  +3.52
Fe       0.8506 0.7559 0.1197  +3.56
Fe       0.2338 0.8316 0.9773  +3.54







No Monte Carlo for polymorph S76, as the fit doesn't determine the couplings: it misses an order that is left out by over two fifths of the rms energy
range of the orders' energies, a spin, over k_B (K): 461

The lowest order after its own relaxation in r²SCAN+U+D4, polymorph S76. A supercell has its own k-mesh, so this energy doesn't compare with the primitive cell's
state         atoms  volume (Å³ an atom)  space group  E (eV)         gap (eV)  moments (μB)
lowest order  80     25.352               P1           -330268.03666  0.0       Fe |m| 3.52 to 3.72 Se |m| 0.00 to 0.13



Our DFT code, the lowest of the runs with spin–orbit coupling, polymorph S76. Fully relativistic potentials give this energy a zero of its own.
  R²SCAN+U gives a shell that isn't half full too little orbital moment, in an f shell by several times, so its orbital and total
  moments here are unreliable
Magnetization: |M| = 0.7985 μB,  M = (+0.0018, -0.7984, -0.0014) μB
E sigma→0 (E₀):  -330082.957552 eV
--- Hubbard shell moments (per corrected site; Tr N in electrons; μ in μ_B) ---
  shell 0 (Fe): Tr N=6.2908  μ_S=(-0.0012, +3.6133, -0.0003)  μ_L=(-0.0107, +0.0651, -0.0083)  μ=(-0.0119, +3.6784, -0.0085)
  shell 1 (Fe): Tr N=6.2624  μ_S=(+0.0003, +3.6575, +0.0000)  μ_L=(+0.0029, +0.0474, -0.0016)  μ=(+0.0032, +3.7049, -0.0016)
  shell 2 (Fe): Tr N=6.1588  μ_S=(-0.0005, +3.6918, -0.0006)  μ_L=(-0.0039, +0.0809, -0.0115)  μ=(-0.0044, +3.7727, -0.0122)
  shell 3 (Fe): Tr N=6.2917  μ_S=(+0.0008, -3.6145, -0.0002)  μ_L=(+0.0113, -0.0591, +0.0025)  μ=(+0.0121, -3.6736, +0.0024)
  shell 4 (Fe): Tr N=6.2454  μ_S=(+0.0005, -3.7004, -0.0007)  μ_L=(+0.0021, -0.0569, -0.0193)  μ=(+0.0026, -3.7572, -0.0200)
  (the other shells' lines are left out)

On the structure relaxed in HSE06+D4, polymorph S76 (80 atoms, P1, 23.963 Å³ an atom). The gaps are between the points of a coarse k-mesh, and so are upper limits
method and order          E (eV)         gap (eV)  net moment (μB)  moments (μB)
HSE06+D4, lowest order    -329807.13817  0.0       -1.0             Fe |m| 3.33 to 3.72 Se |m| 0.00 to 0.19
HSE06+D4, parallel spins  -329804.20047  0.0       44.0             Fe |m| 3.24 to 3.63 Se |m| 0.00 to 0.11

